# Local structure and the atoms' vibrations: Al5Bi2Cl21, polymorph S530

The nominal charges in Al5Bi2Cl21 are Al +3, Bi +3 and Cl -1.

Local structure and the atoms' vibrations of polymorph S530: near contacts, from the learned potential's harmonic phonons
| Pair | Contacts in the primitive cell | Mean length (Å) | Static variance (Å²) | Thermal σ² at 20 K (Å²) | At 300 K | Range of lengths (Å) | Range of σ² at 300 K |
| --- | --- | --- | --- | --- | --- | --- | --- |
| Al–Cl | 20 | 2.147 | 0.0031 | 0.0024 | 0.0033 | 2.071 to 2.267 | 0.0023 to 0.0049 |
| Bi–Cl | 2 | 2.408 | 0.0000 | 0.0017 | 0.0026 | 2.407 to 2.409 | 0.0026 to 0.0026 |

The atoms' vibrations in S530, where β is the reduced partition function ratio for a nominal isotope one unit heavier than the element's mean mass
| Element | Kinetic energy at 300 K (meV) | Mean force constant (N/m) | 1000 ln β per mass unit at 300 K | At 600 K |
| --- | --- | --- | --- | --- |
| Al | 50.32 | 271 | 15.96 | 4.27 |
| Cl | 42.09 | 98 | 3.51 | 0.91 |
| Bi | 39.59 | 139 | 0.15 | 0.04 |

Limits and warnings
The motion is harmonic, so the peaks are symmetric. These values have no error bar of their own.
With the force constants interpolated between the supercell's own wave vectors, S530 has imaginary modes down to 0.15i THz, which are left out of any sum that meets them. At q = (1/2, 1/2, 1/2) in the conventional cell's reciprocal axes, interpolation gives 0.14i THz, and a supercell that holds that wave vector gives 0.14i THz. So the potential has a weak instability there, and values that hang on the lowest modes are unsure.
In S530 54% of the rms force at 600 K isn't harmonic, so its values at that temperature and above are rough.
No separate long-range electric term is added to the phonons, so the splitting of longitudinal from transverse optical modes is missing at Γ and rough near it.

Wall time and hardware
The phonons, the pair distributions and the neutron spectra together, in the learned potential, for S530 (28 atoms in the cell): 22 s on one H100 and 20 CPU cores, both shared with up to five other calculations.
